# A search for the first reaction for S1: ZnSb12O19

Its self-consistent runs, the preliminary ones and those for corrections included. Energies and band edges depend on the program, functional, cutoff and k-points. VASP's pressures are less well converged than its energies
| Program | Functional | Cutoff (eV) | Cell | Å³/atom | k-points | Energy (eV) | Pressure (GPa) | Largest force (eV/Å) |
| --- | --- | --- | --- | --- | --- | --- | --- | --- |
| VASP | r2scan+rvv10 (spin) | 500 | Sb8O12 | 16.799 | 8 | −300.57748 |  | 0.0782 |
| VASP | r2scan+rvv10 | 600 | Sb8O12 | 16.340 | 6 | −300.61836 | 0.065 | 0.0147 |
| VASP | r2scan+rvv10 | 600 | Sb8O12 | 16.340 | 18 | −300.62716 | 0.037 | 0.0147 |
| VASP | r2scan+rvv10 (spin) | 500 | Zn4Sb8O16 | 15.572 | 6 | −371.18231 |  | 0.1352 |
| VASP | r2scan+rvv10 | 600 | Zn4Sb8O16 | 15.247 | 5 | −371.21574 | −0.005 | 0.0056 |
| VASP | r2scan+rvv10 | 600 | Zn4Sb8O16 | 15.247 | 12 | −371.22190 | 0.154 | 0.0061 |
| VASP | r2scan+rvv10 (spin) | 500 | Sb8O12 | 18.829 | 3 | −300.31482 |  | 0.0093 |
| VASP | r2scan+rvv10 | 600 | Sb8O12 | 17.194 | 3 | −300.48117 | −0.010 | 0.0025 |
| VASP | r2scan+rvv10 | 600 | Sb8O12 | 17.194 | 8 | −300.53148 | −0.084 | 0.0152 |
| VASP | r2scan+rvv10 | 600 | C1O2 | 650.000 | 1 | −25.19194 | −0.000 | 0.0065 |
| VASP | r2scan+rvv10 | 600 | C1O2 | 650.000 | 1 | −25.19194 | −0.000 | 0.0066 |
| VASP | r2scan+rvv10 (spin) | 500 | C4O8 | 17.268 | 4 | −101.83379 |  | 0.3835 |
| VASP | r2scan+rvv10 | 600 | C4O8 | 13.412 | 4 | −102.13508 | −0.073 | 0.0234 |
| VASP | r2scan+rvv10 | 600 | C4O8 | 13.446 | 4 | −102.13466 | −0.009 | 0.0006 |
| VASP | r2scan+rvv10 | 600 | C4O8 | 13.446 | 15 | −102.13500 | −0.185 | 0.0004 |
| VASP | r2scan+rvv10 (spin) | 500 | C4O8 | 14.733 | 6 | −102.00402 |  | 0.3249 |
| VASP | r2scan+rvv10 | 600 | C4O8 | 13.441 | 4 | −102.13432 | −0.039 | 0.0099 |
| VASP | r2scan+rvv10 | 600 | C4O8 | 13.441 | 15 | −102.13514 | −0.208 | 0.0097 |
| VASP | r2scan+rvv10 (spin) | 500 | C2O4 | 14.759 | 18 | −50.96311 |  | 0.3321 |
| VASP | r2scan+rvv10 | 600 | C2O4 | 13.429 | 15 | −51.01568 | −0.078 | 0.0307 |
| VASP | r2scan+rvv10 | 600 | C2O4 | 13.429 | 60 | −51.01582 | −0.233 | 0.0301 |
| VASP | r2scan+rvv10 (spin) | 500 | Sb4O8 | 12.907 | 13 | −166.10136 |  | 0.0462 |
| VASP | r2scan+rvv10 | 600 | Sb4O8 | 12.715 | 12 | −166.12668 | −0.070 | 0.0112 |
| VASP | r2scan+rvv10 | 600 | Sb4O8 | 12.715 | 42 | −166.12363 | −0.072 | 0.0110 |
| VASP | r2scan+rvv10 (spin) | 500 | Zn2C2O6 | 9.345 | 13 | −87.47356 |  | 0.1089 |
| VASP | r2scan+rvv10 | 600 | Zn2C2O6 | 9.238 | 10 | −87.49467 | 0.017 | 0.0009 |
| VASP | r2scan+rvv10 | 600 | Zn2C2O6 | 9.238 | 32 | −87.49446 | −0.023 | 0.0006 |
